# Phonons of S16 in DFT: Ta3Al5Te12N2

Calculated with VASP (r²SCAN+rVV10) and phonopy.

## The displacements

| Run | Atom | Displacement (Å) | Energy above the undisplaced cell (meV) | Restoring force over displacement (eV/Å²) | Electronic steps |
| --- | --- | --- | --- | --- | --- |
| 1 | N 1 | 0.0200 0.0000 0.0000 | 4.20 | 16.842 | 13 |
| 2 | N 1 | −0.0001 0.0200 0.0001 | 2.39 | 8.891 | 13 |
| 3 | N 1 | −0.0021 −0.0019 0.0198 | 4.38 | 22.295 | 13 |
| 4 | N 2 | 0.0200 0.0000 0.0000 | 0.78 | 3.969 | 13 |
| 5 | N 2 | −0.0001 0.0200 0.0001 | 6.05 | 30.415 | 13 |
| 6 | N 2 | −0.0021 −0.0019 0.0198 | 5.55 | 28.285 | 13 |
| 7 | N 3 | 0.0200 0.0000 0.0000 | 2.58 | 17.651 | 13 |
| 8 | N 3 | −0.0001 0.0200 0.0001 | 2.72 | 8.555 | 13 |
| 9 | N 3 | −0.0021 −0.0019 0.0198 | 4.29 | 22.049 | 13 |
| 10 | N 4 | 0.0200 0.0000 0.0000 | 0.69 | 3.494 | 13 |
| 11 | N 4 | −0.0001 0.0200 0.0001 | 5.41 | 26.854 | 13 |
| 12 | N 4 | −0.0021 −0.0019 0.0198 | 6.50 | 34.584 | 13 |
| 13 | Al 5 | 0.0200 0.0000 0.0000 | 2.20 | 10.115 | 13 |
| 14 | Al 5 | −0.0001 0.0200 0.0001 | 2.16 | 10.863 | 13 |
| 15 | Al 5 | −0.0021 −0.0019 0.0198 | 1.54 | 7.246 | 13 |
| 16 | Al 6 | 0.0200 0.0000 0.0000 | 2.01 | 10.007 | 13 |
| 17 | Al 6 | −0.0001 0.0200 0.0001 | 1.97 | 10.621 | 13 |
| 18 | Al 6 | −0.0021 −0.0019 0.0198 | 2.10 | 8.411 | 13 |
| 19 | Al 7 | 0.0200 0.0000 0.0000 | 2.00 | 8.631 | 13 |
| 20 | Al 7 | −0.0001 0.0200 0.0001 | 4.19 | 17.705 | 13 |
| 21 | Al 7 | −0.0021 −0.0019 0.0198 | 1.50 | 10.300 | 13 |
| 22 | Al 8 | 0.0200 0.0000 0.0000 | 1.69 | 8.757 | 13 |
| 23 | Al 8 | −0.0001 0.0200 0.0001 | 4.53 | 22.608 | 13 |
| 24 | Al 8 | −0.0021 −0.0019 0.0198 | 2.23 | 8.848 | 13 |
| 25 | Al 9 | 0.0200 0.0000 0.0000 | 2.00 | 8.696 | 13 |
| 26 | Al 9 | −0.0001 0.0200 0.0001 | 1.80 | 7.575 | 13 |
| 27 | Al 9 | −0.0021 −0.0019 0.0198 | 4.08 | 22.089 | 13 |
| 28 | Al 10 | 0.0200 0.0000 0.0000 | 2.00 | 10.900 | 13 |
| 29 | Al 10 | −0.0001 0.0200 0.0001 | 1.54 | 9.551 | 13 |
| 30 | Al 10 | −0.0021 −0.0019 0.0198 | 1.86 | 8.186 | 13 |
| 31 | Al 11 | 0.0200 0.0000 0.0000 | 1.64 | 7.934 | 13 |
| 32 | Al 11 | −0.0001 0.0200 0.0001 | 1.67 | 9.390 | 13 |
| 33 | Al 11 | −0.0021 −0.0019 0.0198 | 1.31 | 7.548 | 13 |
| 34 | Al 12 | 0.0200 0.0000 0.0000 | 1.60 | 8.626 | 13 |
| 35 | Al 12 | −0.0001 0.0200 0.0001 | 2.56 | 13.863 | 13 |
| 36 | Al 12 | −0.0021 −0.0019 0.0198 | 3.18 | 14.255 | 13 |
| 37 | Al 13 | 0.0200 0.0000 0.0000 | 1.40 | 6.366 | 13 |
| 38 | Al 13 | −0.0001 0.0200 0.0001 | 3.98 | 20.010 | 13 |
| 39 | Al 13 | −0.0021 −0.0019 0.0198 | 2.78 | 12.133 | 13 |
| 40 | Al 14 | 0.0200 0.0000 0.0000 | 0.83 | 5.781 | 13 |
| 41 | Al 14 | −0.0001 0.0200 0.0001 | 2.12 | 10.619 | 13 |
| 42 | Al 14 | −0.0021 −0.0019 0.0198 | 4.36 | 21.397 | 13 |
| 43 | Te 15 | 0.0200 0.0000 0.0000 | 1.80 | 10.002 | 13 |
| 44 | Te 15 | −0.0001 0.0200 0.0001 | 0.49 | 3.491 | 13 |
| 45 | Te 15 | −0.0021 −0.0019 0.0198 | 2.32 | 6.323 | 13 |
| 46 | Te 16 | 0.0200 0.0000 0.0000 | 2.41 | 10.295 | 13 |
| 47 | Te 16 | −0.0001 0.0200 0.0001 | 1.28 | 6.224 | 13 |
| 48 | Te 16 | −0.0021 −0.0019 0.0198 | 0.67 | 5.039 | 13 |
| 49 | Te 17 | 0.0200 0.0000 0.0000 | 0.40 | 0.944 | 13 |
| 50 | Te 17 | −0.0001 0.0200 0.0001 | 1.98 | 10.412 | 13 |
| 51 | Te 17 | −0.0021 −0.0019 0.0198 | 0.79 | 4.100 | 13 |
| 52 | Te 18 | 0.0200 0.0000 0.0000 | 1.59 | 11.593 | 13 |
| 53 | Te 18 | −0.0001 0.0200 0.0001 | 1.29 | 7.701 | 13 |
| 54 | Te 18 | −0.0021 −0.0019 0.0198 | 0.34 | 1.813 | 13 |
| 55 | Te 19 | 0.0200 0.0000 0.0000 | 0.92 | 5.641 | 13 |
| 56 | Te 19 | −0.0001 0.0200 0.0001 | 1.91 | 8.456 | 13 |
| 57 | Te 19 | −0.0021 −0.0019 0.0198 | 1.28 | 8.345 | 13 |
| 58 | Te 20 | 0.0200 0.0000 0.0000 | 1.09 | 5.040 | 13 |
| 59 | Te 20 | −0.0001 0.0200 0.0001 | 2.41 | 10.397 | 13 |
| 60 | Te 20 | −0.0021 −0.0019 0.0198 | 0.17 | 3.540 | 13 |
| 61 | Te 21 | 0.0200 0.0000 0.0000 | 1.84 | 7.206 | 13 |
| 62 | Te 21 | −0.0001 0.0200 0.0001 | 1.71 | 10.190 | 13 |
| 63 | Te 21 | −0.0021 −0.0019 0.0198 | 0.99 | 6.323 | 13 |
| 64 | Te 22 | 0.0200 0.0000 0.0000 | 1.03 | 7.504 | 13 |
| 65 | Te 22 | −0.0001 0.0200 0.0001 | 0.70 | 3.026 | 13 |
| 66 | Te 22 | −0.0021 −0.0019 0.0198 | 1.19 | 7.854 | 13 |
| 67 | Te 23 | 0.0200 0.0000 0.0000 | 1.45 | 6.152 | 13 |
| 68 | Te 23 | −0.0001 0.0200 0.0001 | 2.06 | 9.627 | 13 |
| 69 | Te 23 | −0.0021 −0.0019 0.0198 | 1.81 | 7.525 | 13 |
| 70 | Te 24 | 0.0200 0.0000 0.0000 | 1.51 | 6.932 | 13 |
| 71 | Te 24 | −0.0001 0.0200 0.0001 | 1.43 | 8.477 | 13 |
| 72 | Te 24 | −0.0021 −0.0019 0.0198 | 1.65 | 11.691 | 13 |
| 73 | Te 25 | 0.0200 0.0000 0.0000 | −0.16 | 7.354 | 13 |
| 74 | Te 25 | −0.0001 0.0200 0.0001 | 0.42 | 6.399 | 13 |
| 75 | Te 25 | −0.0021 −0.0019 0.0198 | −0.43 | 6.227 | 13 |
| 76 | Te 26 | 0.0200 0.0000 0.0000 | 1.42 | 7.181 | 13 |
| 77 | Te 26 | −0.0001 0.0200 0.0001 | 1.35 | 6.793 | 13 |
| 78 | Te 26 | −0.0021 −0.0019 0.0198 | 1.32 | 8.273 | 13 |
| 79 | Te 27 | 0.0200 0.0000 0.0000 | 1.67 | 9.015 | 13 |
| 80 | Te 27 | −0.0001 0.0200 0.0001 | 1.96 | 5.973 | 13 |
| 81 | Te 27 | −0.0021 −0.0019 0.0198 | 1.34 | 5.113 | 13 |
| 82 | Te 28 | 0.0200 0.0000 0.0000 | 1.62 | 10.462 | 13 |
| 83 | Te 28 | −0.0001 0.0200 0.0001 | 1.41 | 5.561 | 13 |
| 84 | Te 28 | −0.0021 −0.0019 0.0198 | 0.67 | 5.682 | 13 |
| 85 | Te 29 | 0.0200 0.0000 0.0000 | 0.59 | 4.118 | 13 |
| 86 | Te 29 | −0.0001 0.0200 0.0001 | 0.86 | 5.080 | 13 |
| 87 | Te 29 | −0.0021 −0.0019 0.0198 | 3.97 | 5.614 | 13 |
| 88 | Te 30 | 0.0200 0.0000 0.0000 | 2.77 | 11.215 | 13 |
| 89 | Te 30 | −0.0001 0.0200 0.0001 | 2.23 | 7.302 | 13 |
| 90 | Te 30 | −0.0021 −0.0019 0.0198 | 0.84 | 2.446 | 13 |
| 91 | Te 31 | 0.0200 0.0000 0.0000 | 1.21 | 6.069 | 13 |
| 92 | Te 31 | −0.0001 0.0200 0.0001 | 1.57 | 10.062 | 13 |
| 93 | Te 31 | −0.0021 −0.0019 0.0198 | 1.55 | 8.338 | 13 |
| 94 | Te 32 | 0.0200 0.0000 0.0000 | 1.41 | 7.208 | 13 |
| 95 | Te 32 | −0.0001 0.0200 0.0001 | 2.46 | 12.424 | 13 |
| 96 | Te 32 | −0.0021 −0.0019 0.0198 | 2.45 | 7.368 | 13 |
| 97 | Te 33 | 0.0200 0.0000 0.0000 | 1.42 | 9.027 | 13 |
| 98 | Te 33 | −0.0001 0.0200 0.0001 | 2.07 | 7.053 | 13 |
| 99 | Te 33 | −0.0021 −0.0019 0.0198 | 1.53 | 6.301 | 13 |
| 100 | Te 34 | 0.0200 0.0000 0.0000 | 1.87 | 8.192 | 13 |
| 101 | Te 34 | −0.0001 0.0200 0.0001 | 0.08 | 1.432 | 13 |
| 102 | Te 34 | −0.0021 −0.0019 0.0198 | 1.04 | 7.935 | 13 |
| 103 | Te 35 | 0.0200 0.0000 0.0000 | 1.01 | 6.266 | 13 |
| 104 | Te 35 | −0.0001 0.0200 0.0001 | 2.83 | 12.146 | 13 |
| 105 | Te 35 | −0.0021 −0.0019 0.0198 | 0.37 | 5.704 | 13 |
| 106 | Te 36 | 0.0200 0.0000 0.0000 | 0.64 | 4.374 | 13 |
| 107 | Te 36 | −0.0001 0.0200 0.0001 | 0.46 | 4.659 | 13 |
| 108 | Te 36 | −0.0021 −0.0019 0.0198 | 2.60 | 10.055 | 13 |
| 109 | Te 37 | 0.0200 0.0000 0.0000 | 2.83 | 3.630 | 13 |
| 110 | Te 37 | −0.0001 0.0200 0.0001 | 0.95 | 8.245 | 13 |
| 111 | Te 37 | −0.0021 −0.0019 0.0198 | −0.22 | 2.303 | 13 |
| 112 | Te 38 | 0.0200 0.0000 0.0000 | 1.89 | 8.651 | 13 |
| 113 | Te 38 | −0.0001 0.0200 0.0001 | 1.73 | 5.998 | 13 |
| 114 | Te 38 | −0.0021 −0.0019 0.0198 | 1.47 | 6.331 | 13 |
| 115 | Ta 39 | 0.0200 0.0000 0.0000 | 2.24 | 10.686 | 13 |
| 116 | Ta 39 | −0.0001 0.0200 0.0001 | 2.25 | 9.234 | 13 |
| 117 | Ta 39 | −0.0021 −0.0019 0.0198 | 2.42 | 12.571 | 13 |
| 118 | Ta 40 | 0.0200 0.0000 0.0000 | 1.48 | 12.834 | 13 |
| 119 | Ta 40 | −0.0001 0.0200 0.0001 | 2.68 | 15.030 | 13 |
| 120 | Ta 40 | −0.0021 −0.0019 0.0198 | 2.34 | 17.626 | 13 |
| 121 | Ta 41 | 0.0200 0.0000 0.0000 | 0.08 | 12.407 | 13 |
| 122 | Ta 41 | −0.0001 0.0200 0.0001 | 2.85 | 14.862 | 13 |
| 123 | Ta 41 | −0.0021 −0.0019 0.0198 | 5.68 | 21.039 | 13 |
| 124 | Ta 42 | 0.0200 0.0000 0.0000 | 4.01 | 22.614 | 13 |
| 125 | Ta 42 | −0.0001 0.0200 0.0001 | 3.67 | 21.266 | 13 |
| 126 | Ta 42 | −0.0021 −0.0019 0.0198 | 3.74 | 17.379 | 13 |
| 127 | Ta 43 | 0.0200 0.0000 0.0000 | 4.42 | 13.508 | 13 |
| 128 | Ta 43 | −0.0001 0.0200 0.0001 | 2.11 | 15.085 | 13 |
| 129 | Ta 43 | −0.0021 −0.0019 0.0198 | 2.20 | 17.481 | 13 |
| 130 | Ta 44 | 0.0200 0.0000 0.0000 | 5.02 | 11.644 | 13 |
| 131 | Ta 44 | −0.0001 0.0200 0.0001 | 2.52 | 14.267 | 13 |
| 132 | Ta 44 | −0.0021 −0.0019 0.0198 | 5.12 | 20.882 | 13 |
| 133 | N 1 | −0.0200 −0.0000 −0.0000 | 2.55 | 16.902 | 13 |
| 134 | N 1 | 0.0001 −0.0200 −0.0001 | 1.16 | 8.860 | 13 |
| 135 | N 1 | 0.0021 0.0019 −0.0198 | 4.58 | 22.546 | 13 |
| 136 | N 2 | −0.0200 −0.0000 −0.0000 | 0.80 | 3.923 | 13 |
| 137 | N 2 | 0.0001 −0.0200 −0.0001 | 6.00 | 29.872 | 13 |
| 138 | N 2 | 0.0021 0.0019 −0.0198 | 5.35 | 26.279 | 13 |
| 139 | N 3 | −0.0200 −0.0000 −0.0000 | 4.45 | 17.536 | 13 |
| 140 | N 3 | 0.0001 −0.0200 −0.0001 | 0.70 | 8.532 | 13 |
| 141 | N 3 | 0.0021 0.0019 −0.0198 | 4.56 | 22.196 | 13 |
| 142 | N 4 | −0.0200 −0.0000 −0.0000 | 0.71 | 3.478 | 13 |
| 143 | N 4 | 0.0001 −0.0200 −0.0001 | 4.95 | 25.049 | 13 |
| 144 | N 4 | 0.0021 0.0019 −0.0198 | 7.09 | 33.428 | 13 |
| 145 | Al 5 | −0.0200 −0.0000 −0.0000 | 1.85 | 10.101 | 13 |
| 146 | Al 5 | 0.0001 −0.0200 −0.0001 | 2.20 | 10.958 | 13 |
| 147 | Al 5 | 0.0021 0.0019 −0.0198 | 1.26 | 6.791 | 13 |
| 148 | Al 6 | −0.0200 −0.0000 −0.0000 | 1.99 | 10.019 | 13 |
| 149 | Al 6 | 0.0001 −0.0200 −0.0001 | 2.37 | 11.093 | 13 |
| 150 | Al 6 | 0.0021 0.0019 −0.0198 | 1.36 | 8.924 | 13 |
| 151 | Al 7 | −0.0200 −0.0000 −0.0000 | 1.46 | 8.682 | 13 |
| 152 | Al 7 | 0.0001 −0.0200 −0.0001 | 2.71 | 16.803 | 13 |
| 153 | Al 7 | 0.0021 0.0019 −0.0198 | 2.60 | 10.219 | 13 |
| 154 | Al 8 | −0.0200 −0.0000 −0.0000 | 1.79 | 8.633 | 13 |
| 155 | Al 8 | 0.0001 −0.0200 −0.0001 | 4.83 | 24.264 | 13 |
| 156 | Al 8 | 0.0021 0.0019 −0.0198 | 1.38 | 9.233 | 13 |
| 157 | Al 9 | −0.0200 −0.0000 −0.0000 | 1.50 | 8.796 | 13 |
| 158 | Al 9 | 0.0001 −0.0200 −0.0001 | 1.31 | 7.954 | 13 |
| 159 | Al 9 | 0.0021 0.0019 −0.0198 | 5.12 | 24.013 | 13 |
| 160 | Al 10 | −0.0200 −0.0000 −0.0000 | 2.37 | 10.913 | 13 |
| 161 | Al 10 | 0.0001 −0.0200 −0.0001 | 2.30 | 9.658 | 13 |
| 162 | Al 10 | 0.0021 0.0019 −0.0198 | 1.32 | 7.717 | 13 |
| 163 | Al 11 | −0.0200 −0.0000 −0.0000 | 1.53 | 7.920 | 13 |
| 164 | Al 11 | 0.0001 −0.0200 −0.0001 | 2.14 | 9.702 | 13 |
| 165 | Al 11 | 0.0021 0.0019 −0.0198 | 1.81 | 8.049 | 13 |
| 166 | Al 12 | −0.0200 −0.0000 −0.0000 | 1.84 | 8.554 | 13 |
| 167 | Al 12 | 0.0001 −0.0200 −0.0001 | 2.95 | 13.715 | 13 |
| 168 | Al 12 | 0.0021 0.0019 −0.0198 | 2.37 | 13.532 | 13 |
| 169 | Al 13 | −0.0200 −0.0000 −0.0000 | 1.16 | 6.437 | 13 |
| 170 | Al 13 | 0.0001 −0.0200 −0.0001 | 4.27 | 21.316 | 13 |
| 171 | Al 13 | 0.0021 0.0019 −0.0198 | 2.16 | 12.596 | 13 |
| 172 | Al 14 | −0.0200 −0.0000 −0.0000 | 1.46 | 5.686 | 13 |
| 173 | Al 14 | 0.0001 −0.0200 −0.0001 | 2.23 | 11.158 | 13 |
| 174 | Al 14 | 0.0021 0.0019 −0.0198 | 4.54 | 23.191 | 13 |
| 175 | Te 15 | −0.0200 −0.0000 −0.0000 | 2.21 | 10.068 | 13 |
| 176 | Te 15 | 0.0001 −0.0200 −0.0001 | 0.91 | 3.510 | 13 |
| 177 | Te 15 | 0.0021 0.0019 −0.0198 | 0.23 | 6.466 | 13 |
| 178 | Te 16 | −0.0200 −0.0000 −0.0000 | 1.72 | 10.376 | 13 |
| 179 | Te 16 | 0.0001 −0.0200 −0.0001 | 1.22 | 6.278 | 13 |
| 180 | Te 16 | 0.0021 0.0019 −0.0198 | 1.31 | 4.839 | 13 |
| 181 | Te 17 | −0.0200 −0.0000 −0.0000 | −0.03 | 0.924 | 13 |
| 182 | Te 17 | 0.0001 −0.0200 −0.0001 | 2.04 | 9.663 | 13 |
| 183 | Te 17 | 0.0021 0.0019 −0.0198 | 0.87 | 4.237 | 13 |
| 184 | Te 18 | −0.0200 −0.0000 −0.0000 | 3.04 | 11.542 | 13 |
| 185 | Te 18 | 0.0001 −0.0200 −0.0001 | 1.83 | 7.862 | 13 |
| 186 | Te 18 | 0.0021 0.0019 −0.0198 | 0.39 | 1.876 | 13 |
| 187 | Te 19 | −0.0200 −0.0000 −0.0000 | 1.34 | 5.648 | 13 |
| 188 | Te 19 | 0.0001 −0.0200 −0.0001 | 1.55 | 8.848 | 13 |
| 189 | Te 19 | 0.0021 0.0019 −0.0198 | 2.12 | 8.662 | 13 |
| 190 | Te 20 | −0.0200 −0.0000 −0.0000 | 0.92 | 5.034 | 13 |
| 191 | Te 20 | 0.0001 −0.0200 −0.0001 | 1.68 | 10.031 | 13 |
| 192 | Te 20 | 0.0021 0.0019 −0.0198 | 1.24 | 3.532 | 13 |
| 193 | Te 21 | −0.0200 −0.0000 −0.0000 | 1.06 | 7.281 | 13 |
| 194 | Te 21 | 0.0001 −0.0200 −0.0001 | 2.28 | 9.750 | 13 |
| 195 | Te 21 | 0.0021 0.0019 −0.0198 | 1.55 | 6.378 | 13 |
| 196 | Te 22 | −0.0200 −0.0000 −0.0000 | 2.09 | 8.099 | 13 |
| 197 | Te 22 | 0.0001 −0.0200 −0.0001 | 0.54 | 3.185 | 13 |
| 198 | Te 22 | 0.0021 0.0019 −0.0198 | 1.88 | 7.493 | 13 |
| 199 | Te 23 | −0.0200 −0.0000 −0.0000 | 1.01 | 6.143 | 13 |
| 200 | Te 23 | 0.0001 −0.0200 −0.0001 | 1.76 | 9.521 | 13 |
| 201 | Te 23 | 0.0021 0.0019 −0.0198 | 1.16 | 7.299 | 13 |
| 202 | Te 24 | −0.0200 −0.0000 −0.0000 | 1.26 | 6.925 | 13 |
| 203 | Te 24 | 0.0001 −0.0200 −0.0001 | 1.91 | 8.221 | 13 |
| 204 | Te 24 | 0.0021 0.0019 −0.0198 | 3.14 | 12.283 | 13 |
| 205 | Te 25 | −0.0200 −0.0000 −0.0000 | 3.06 | 7.137 | 13 |
| 206 | Te 25 | 0.0001 −0.0200 −0.0001 | 2.07 | 6.081 | 13 |
| 207 | Te 25 | 0.0021 0.0019 −0.0198 | 2.94 | 6.323 | 13 |
| 208 | Te 26 | −0.0200 −0.0000 −0.0000 | 1.44 | 7.137 | 13 |
| 209 | Te 26 | 0.0001 −0.0200 −0.0001 | 1.41 | 6.999 | 13 |
| 210 | Te 26 | 0.0021 0.0019 −0.0198 | 1.90 | 7.806 | 13 |
| 211 | Te 27 | −0.0200 −0.0000 −0.0000 | 1.94 | 9.070 | 13 |
| 212 | Te 27 | 0.0001 −0.0200 −0.0001 | 0.40 | 5.844 | 13 |
| 213 | Te 27 | 0.0021 0.0019 −0.0198 | 0.73 | 5.218 | 13 |
| 214 | Te 28 | −0.0200 −0.0000 −0.0000 | 2.55 | 10.375 | 13 |
| 215 | Te 28 | 0.0001 −0.0200 −0.0001 | 0.82 | 5.583 | 13 |
| 216 | Te 28 | 0.0021 0.0019 −0.0198 | 1.56 | 5.465 | 13 |
| 217 | Te 29 | −0.0200 −0.0000 −0.0000 | 1.04 | 4.034 | 13 |
| 218 | Te 29 | 0.0001 −0.0200 −0.0001 | 1.14 | 4.929 | 13 |
| 219 | Te 29 | 0.0021 0.0019 −0.0198 | −1.73 | 5.614 | 13 |
| 220 | Te 30 | −0.0200 −0.0000 −0.0000 | 1.73 | 11.266 | 13 |
| 221 | Te 30 | 0.0001 −0.0200 −0.0001 | 0.72 | 7.440 | 13 |
| 222 | Te 30 | 0.0021 0.0019 −0.0198 | 0.15 | 2.514 | 13 |
| 223 | Te 31 | −0.0200 −0.0000 −0.0000 | 1.21 | 6.080 | 13 |
| 224 | Te 31 | 0.0001 −0.0200 −0.0001 | 2.55 | 10.536 | 13 |
| 225 | Te 31 | 0.0021 0.0019 −0.0198 | 1.87 | 8.780 | 13 |
| 226 | Te 32 | −0.0200 −0.0000 −0.0000 | 1.47 | 7.212 | 13 |
| 227 | Te 32 | 0.0001 −0.0200 −0.0001 | 2.37 | 11.734 | 13 |
| 228 | Te 32 | 0.0021 0.0019 −0.0198 | 0.44 | 7.072 | 13 |
| 229 | Te 33 | −0.0200 −0.0000 −0.0000 | 2.17 | 8.929 | 13 |
| 230 | Te 33 | 0.0001 −0.0200 −0.0001 | 0.67 | 6.663 | 13 |
| 231 | Te 33 | 0.0021 0.0019 −0.0198 | 1.00 | 6.314 | 13 |
| 232 | Te 34 | −0.0200 −0.0000 −0.0000 | 1.28 | 7.581 | 13 |
| 233 | Te 34 | 0.0001 −0.0200 −0.0001 | 0.50 | 1.455 | 13 |
| 234 | Te 34 | 0.0021 0.0019 −0.0198 | 2.04 | 7.491 | 13 |
| 235 | Te 35 | −0.0200 −0.0000 −0.0000 | 1.50 | 6.258 | 13 |
| 236 | Te 35 | 0.0001 −0.0200 −0.0001 | 2.06 | 12.329 | 13 |
| 237 | Te 35 | 0.0021 0.0019 −0.0198 | 1.92 | 5.727 | 13 |
| 238 | Te 36 | −0.0200 −0.0000 −0.0000 | 1.11 | 4.367 | 13 |
| 239 | Te 36 | 0.0001 −0.0200 −0.0001 | 1.39 | 4.609 | 13 |
| 240 | Te 36 | 0.0021 0.0019 −0.0198 | 1.54 | 10.659 | 13 |
| 241 | Te 37 | −0.0200 −0.0000 −0.0000 | −1.29 | 4.061 | 13 |
| 242 | Te 37 | 0.0001 −0.0200 −0.0001 | 2.26 | 7.812 | 13 |
| 243 | Te 37 | 0.0021 0.0019 −0.0198 | 1.14 | 2.300 | 13 |
| 244 | Te 38 | −0.0200 −0.0000 −0.0000 | 1.58 | 8.714 | 13 |
| 245 | Te 38 | 0.0001 −0.0200 −0.0001 | 0.69 | 6.092 | 13 |
| 246 | Te 38 | 0.0021 0.0019 −0.0198 | 0.98 | 5.934 | 13 |
| 247 | Ta 39 | −0.0200 −0.0000 −0.0000 | 2.05 | 10.797 | 13 |
| 248 | Ta 39 | 0.0001 −0.0200 −0.0001 | 1.46 | 9.369 | 13 |
| 249 | Ta 39 | 0.0021 0.0019 −0.0198 | 2.54 | 12.248 | 13 |
| 250 | Ta 40 | −0.0200 −0.0000 −0.0000 | 3.59 | 12.462 | 13 |
| 251 | Ta 40 | 0.0001 −0.0200 −0.0001 | 3.35 | 15.081 | 13 |
| 252 | Ta 40 | 0.0021 0.0019 −0.0198 | 4.89 | 18.547 | 13 |
| 253 | Ta 41 | −0.0200 −0.0000 −0.0000 | 4.81 | 12.012 | 13 |
| 254 | Ta 41 | 0.0001 −0.0200 −0.0001 | 3.13 | 15.043 | 13 |
| 255 | Ta 41 | 0.0021 0.0019 −0.0198 | 2.45 | 19.643 | 13 |
| 256 | Ta 42 | −0.0200 −0.0000 −0.0000 | 5.02 | 22.568 | 13 |
| 257 | Ta 42 | 0.0001 −0.0200 −0.0001 | 4.94 | 21.759 | 13 |
| 258 | Ta 42 | 0.0021 0.0019 −0.0198 | 3.22 | 17.442 | 13 |
| 259 | Ta 43 | −0.0200 −0.0000 −0.0000 | 1.04 | 13.796 | 13 |
| 260 | Ta 43 | 0.0001 −0.0200 −0.0001 | 3.92 | 15.071 | 13 |
| 261 | Ta 43 | 0.0021 0.0019 −0.0198 | 4.96 | 18.314 | 13 |
| 262 | Ta 44 | −0.0200 −0.0000 −0.0000 | −0.27 | 12.104 | 13 |
| 263 | Ta 44 | 0.0001 −0.0200 −0.0001 | 3.22 | 14.416 | 13 |
| 264 | Ta 44 | 0.0021 0.0019 −0.0198 | 2.96 | 19.507 | 13 |

## The run that the report quotes

```
DAV:   7    -0.103583589488E+04   -0.63687E-03   -0.64319E-03  2064   0.203E-01    0.252E-01
DAV:   8    -0.103583546936E+04    0.42552E-03   -0.13627E-03  2320   0.162E-01    0.169E-01
DAV:   9    -0.103583549569E+04   -0.26323E-04   -0.19301E-03  2088   0.986E-02    0.108E-01
DAV:  10    -0.103583546590E+04    0.29788E-04   -0.13950E-04  1952   0.502E-02    0.518E-02
DAV:  11    -0.103583547953E+04   -0.13630E-04   -0.12997E-04  1952   0.242E-02    0.228E-02
DAV:  12    -0.103583548236E+04   -0.28321E-05   -0.10306E-05  1832   0.140E-02    0.150E-02
DAV:  13    -0.103583548319E+04   -0.83394E-06   -0.31316E-06  1312   0.409E-03
   1 F= -.10358355E+04 E0= -.10358355E+04  d E =-.318985E-16
```

```
  FREE ENERGIE OF THE ION-ELECTRON SYSTEM (eV)
  ---------------------------------------------------
  free  energy   TOTEN  =     -1035.83548319 eV

  energy  without entropy=    -1035.83548319  energy(sigma->0) =    -1035.83548319
 POSITION                                       TOTAL-FORCE (eV/Angst)
 -----------------------------------------------------------------------------------
     -0.98249      3.94972     11.74213        -0.040369     -0.030043     -0.000576
      2.71870      9.77310      3.48779        -0.001525      0.000690     -0.007320
      2.53651      3.94217     11.75905         0.046824     -0.049962      0.007049
      6.38022      9.96868      3.26474        -0.024245      0.131177     -0.669950
      4.68602      7.47063     10.48414        -0.009431      0.000835     -0.007524
      4.73903      1.80660      5.93740         0.000446     -0.000901     -0.015915
      2.38708      8.25376      2.56312        -0.013514     -0.031227      0.030843
      6.51747      0.50559      2.68449        -0.001766     -0.118294      0.051475
      2.76062      9.51272      5.26753        -0.011842     -0.009549      0.022981
      0.76232      7.60474     10.45506         0.009754      0.019320     -0.010261
      0.75647      1.57982      5.77986        -0.003433      0.001788      0.015947
      6.17375      9.04158      1.71074         0.029846      0.112895      0.201779
      2.86336      0.24075      2.74201        -0.005899      0.000596     -0.010729
      6.41701      9.39449      4.93960         0.019650     -0.108115      0.335293
      0.39005      7.66637      0.96632         0.007313      0.017731     -0.044885
      6.77252      3.13244      6.77930        -0.016968      0.001073      0.016065
      0.90703      0.20872     12.53767        -0.011581      0.003287     -0.001074
      6.59938      9.07646     10.06195         0.035922      0.015042      0.005491
      4.67523      6.49664     12.95835         0.010293     -0.009688      0.021094
      4.71689      1.65492     10.19410        -0.004221     -0.017126      0.025422
      4.70888     10.51467      6.71207        -0.026882      0.019655      0.025724
      6.03953      0.08620      0.04851         0.033320     -0.016559      0.048899
      4.71880      5.16925      9.16257        -0.011371     -0.007239     -0.018354
      0.75061      3.00370     14.96579        -0.005644      0.012110      0.039618
      3.30964      7.03945      6.18734         0.083532      0.040802      0.094917
      4.61383      2.18846      3.34032        -0.000702      0.004354      0.010275
      4.40738      7.19209      1.26038         0.008639     -0.036788     -0.018102
      2.66206      3.05183      6.81291         0.022742     -0.011424      0.024748
      1.50483      6.34331      4.16753         0.012035      0.005933     -0.140124
      2.77481      9.02831      9.85879        -0.026057     -0.037919     -0.023823
      0.79773      6.90295     12.99192        -0.000087      0.022421      0.009888
      0.77937      1.22078      9.71824         0.001086     -0.001961     -0.051295
      0.57477     10.20665      6.53296         0.026527     -0.030748     -0.005462
      3.26060      0.11578      0.13792        -0.016835      0.010363      0.025560
      0.76037      5.50330      8.88056         0.011868     -0.020408      0.037539
      4.72685      3.02284     14.32408         0.012427      0.022872     -0.021449
      6.02866      6.82640      5.32325        -0.106889      0.023273      0.033434
      0.80814      1.93106      3.12384        -0.007193     -0.025111     -0.021981
      4.69992      3.89698     11.76628        -0.005322     -0.020415     -0.003029
     -0.82840      4.74058     13.57060         0.052319      0.016347      0.063407
     -0.82981      3.42785      9.82307         0.119586      0.007457     -0.066038
      0.77879      2.83532     12.11617         0.025365      0.032077     -0.006125
      2.36390      4.72690     13.60280        -0.084266      0.044755      0.060323
      2.38036      3.44512      9.82604        -0.133450      0.016623     -0.063754
 -----------------------------------------------------------------------------------
    total drift:                               -0.002497      0.000679      0.000318
```

## Frequencies at the wave vectors that the supercell holds, in THz

Further known sources of error: the mesh of k-points or wave vectors.
